# A search for the first reaction for S4: Y2V4Cu3O16

Its self-consistent runs, the preliminary ones and those for corrections included. Energies and band edges depend on the cutoff and k-points, and different programs and functionals share no zero
| Program | Functional | Cutoff (eV) | Cell | Å³/atom | k-points | Energy (eV) | Pressure (GPa) | Largest force (eV/Å) |
| --- | --- | --- | --- | --- | --- | --- | --- | --- |
| VASP | r2scan+rvv10 (spin) | 500 | Cu2O2 | 10.677 | 42 | −35.73753 |  | 0.0055 |
| VASP | r2scan+rvv10 (spin) | 600 | Cu2O2 | 10.638 | 57 | −35.72753 | −0.049 | 0.0028 |
| VASP | r2scan+rvv10 | 500 | Cu2O2 | 10.638 | 86 | −35.61277 |  | 0.0047 |
| VASP | r2scan+rvv10 (spin) | 500 | Cu2O2 | 10.638 | 86 | −35.73979 |  | 0.0046 |
| VASP | r2scan+rvv10 (spin) | 500 | Cu2O2 | 10.638 | 86 | −35.78829 |  | 0.0045 |
| VASP | r2scan+rvv10 (spin) | 500 | Cu4O4 | 10.638 | 48 | −71.57899 |  | 0.0021 |
| VASP | r2scan+rvv10 (spin) | 500 | Cu4O4 | 10.638 | 48 | −71.57279 |  | 0.0023 |
| VASP | r2scan+rvv10 (spin) | 500 | Cu4O4 | 10.638 | 50 | −71.60525 |  | 0.1669 |
| VASP | r2scan+rvv10 (spin) | 500 | Cu2O2 | 10.638 | 95 | −35.73916 |  | 0.0037 |
| VASP | r2scan+rvv10 (spin) | 500 | Cu8O8 | 10.638 | 24 | −143.19532 |  | 0.0030 |
| VASP | r2scan+rvv10 (spin) | 500 | Cu4O4 | 10.638 | 44 | −71.63943 |  | 0.0031 |
| VASP | r2scan+rvv10 (spin) | 500 | Cu2O2 | 10.638 | 88 | −35.73871 |  | 0.0046 |
| VASP | r2scan+rvv10 (spin) | 600 | Cu4O4 | 10.656 | 21 | −71.61366 | 0.122 | 0.0061 |
| VASP | r2scan+rvv10 | 600 | Cu2O2 | 10.624 | 57 | −35.60777 | −0.077 | 0.0116 |
| VASP | r2scan+rvv10 (spin) | 600 | Cu4O4 | 10.656 | 58 | −71.61345 | −0.018 | 0.0073 |
| VASP | r2scan+rvv10 | 600 | Cu2O2 | 10.624 | 728 | −35.60752 | −0.065 | 0.0120 |
| VASP | r2scan+rvv10 (spin) | 500 | V2Cu1O6 | 10.893 | 31 | −96.20524 |  | 0.5282 |
| VASP | r2scan+rvv10 (spin) | 600 | V2Cu1O6 | 10.672 | 31 | −96.25781 | 0.055 | 0.0121 |
| VASP | r2scan+rvv10 (spin) | 600 | V2Cu1O6 | 10.672 | 148 | −96.25689 | 0.230 | 0.0130 |
| VASP | r2scan+rvv10 | 500 | V2Cu1O6 | 10.672 | 58 | −95.91128 |  | 0.3575 |
| VASP | r2scan+rvv10 (spin) | 500 | V2Cu1O6 | 10.672 | 58 | −96.22367 |  | 0.0237 |
| VASP | r2scan+rvv10 (spin) | 500 | V4Cu2O12 | 10.672 | 30 | −192.45794 |  | 0.0429 |
| VASP | r2scan+rvv10 (spin) | 500 | V4Cu2O12 | 10.672 | 31 | −192.47179 |  | 0.0432 |
| VASP | r2scan+rvv10 (spin) | 500 | V2Cu1O6 | 10.672 | 61 | −96.22383 |  | 0.0233 |
| VASP | r2scan+rvv10 (spin) | 600 | V4Cu2O12 | 10.672 | 62 | −192.53387 | 0.182 | 0.0554 |
| VASP | r2scan+rvv10 (spin) | 500 | Y2V2O8 | 13.346 | 6 | −157.86786 |  | 0.3631 |
| VASP | r2scan+rvv10 | 600 | Y2V2O8 | 13.202 | 6 | −157.92744 | −0.008 | 0.0101 |
| VASP | r2scan+rvv10 | 600 | Y2V2O8 | 13.202 | 18 | −157.92775 | 0.026 | 0.0113 |
| VASP | r2scan+rvv10 | 600 | O1H2 | 650.000 | 1 | −15.06425 | −0.002 | 0.0013 |
| VASP | r2scan+rvv10 | 600 | O1H2 | 650.000 | 1 | −15.06427 | −0.002 | 0.0012 |
| VASP | r2scan+rvv10 (spin) | 500 | H24O12 | 7.553 | 6 | −189.25167 |  | 0.1471 |
| VASP | r2scan+rvv10 | 600 | H24O12 | 7.623 | 6 | −189.36404 | 0.038 | 0.0118 |
| VASP | r2scan+rvv10 | 600 | H24O12 | 7.623 | 16 | −189.36405 | −0.232 | 0.0119 |
| VASP | r2scan+rvv10 (spin) | 500 | H24O12 | 7.799 | 6 | −189.14530 |  | 0.1302 |
| VASP | r2scan+rvv10 | 600 | H24O12 | 7.701 | 6 | −189.29033 | 0.054 | 0.0072 |
| VASP | r2scan+rvv10 | 600 | H24O12 | 7.701 | 18 | −189.29000 | −0.189 | 0.0077 |
| VASP | r2scan+rvv10 (spin) | 500 | H8O4 | 6.227 | 12 | −63.04217 |  | 0.1829 |
| VASP | r2scan+rvv10 | 600 | H8O4 | 6.065 | 12 | −63.09342 | 0.128 | 0.0228 |
| VASP | r2scan+rvv10 | 600 | H8O4 | 6.065 | 40 | −63.09315 | −0.150 | 0.0230 |
| VASP | r2scan+rvv10 (spin) | 500 | Cu4V4O14 | 12.709 | 9 | −227.89477 |  | 0.4914 |
| VASP | r2scan+rvv10 (spin) | 600 | Cu4V4O14 | 12.540 | 9 | −227.99873 | −0.026 | 0.0312 |
| VASP | r2scan+rvv10 (spin) | 600 | Cu4V4O14 | 12.540 | 27 | −227.99927 | −0.055 | 0.0322 |
| VASP | r2scan+rvv10 | 500 | Cu4V4O14 | 12.540 | 15 | −226.76492 |  | 0.4857 |
| VASP | r2scan+rvv10 (spin) | 500 | Cu4V4O14 | 12.540 | 15 | −227.95220 |  | 0.0295 |
| VASP | r2scan+rvv10 (spin) | 500 | Cu4V4O14 | 12.540 | 15 | −227.99038 |  | 0.0937 |
| VASP | r2scan+rvv10 (spin) | 500 | Cu4V4O14 | 12.540 | 15 | −227.97815 |  | 0.0517 |
| VASP | r2scan+rvv10 (spin) | 500 | Cu4V4O14 | 12.540 | 15 | −227.95962 |  | 0.1021 |
| VASP | r2scan+rvv10 (spin) | 600 | Cu4V4O14 | 12.540 | 26 | −228.03713 | −0.097 | 0.1009 |
